# Phonons of Lu in DFT: Eu3LuMg

Calculated with VASP (r²SCAN+rVV10) and phonopy.

## The displacements

| Run | Atom | Displacement (Å) | Energy above the undisplaced cell (meV) | Restoring force over displacement (eV/Å²) | Electronic steps |
| --- | --- | --- | --- | --- | --- |
| 1 | Lu 1 | 0.0130 −0.0113 −0.0101 | 1.06 | 4.607 | 24 |
| 2 | Lu 1 | −0.0130 0.0113 0.0101 | 0.97 | 4.965 | 34 |

## The run that the report quotes

```
DAV:  28    -0.119357557128E+04    0.22868E-04   -0.52545E-06 11984   0.880E-02    0.168E-02
DAV:  29    -0.119357554720E+04    0.24087E-04   -0.28560E-05 23960   0.780E-02    0.103E-02
DAV:  30    -0.119357554945E+04   -0.22516E-05   -0.26231E-05 14616   0.397E-02    0.773E-03
DAV:  31    -0.119357555400E+04   -0.45522E-05   -0.43238E-06 13136   0.102E-02    0.867E-03
DAV:  32    -0.119357555869E+04   -0.46926E-05   -0.32152E-06 13024   0.666E-03    0.857E-03
DAV:  33    -0.119357555988E+04   -0.11851E-05   -0.51662E-07  8672   0.416E-03    0.841E-03
DAV:  34    -0.119357556001E+04   -0.13164E-06   -0.69972E-07  8664   0.303E-03
   1 F= -.11935756E+04 E0= -.11934482E+04  d E =-.254721E+00
```

```
  FREE ENERGIE OF THE ION-ELECTRON SYSTEM (eV)
  ---------------------------------------------------
  free  energy   TOTEN  =     -1193.57556001 eV

  energy  without entropy=    -1193.32083915  energy(sigma->0) =    -1193.44819958
 POSITION                                       TOTAL-FORCE (eV/Angst)
 -----------------------------------------------------------------------------------
     13.96310      2.02857     -6.77234         0.068927     -0.046941     -0.046568
     10.48210      8.06913     -1.35649        -0.004482      0.008779     -0.000422
     13.97614      8.06913     -1.35649         0.006713      0.009555      0.004977
     10.48210      2.01728     -6.78246        -0.008031      0.005411     -0.000574
      5.24105     -1.00864     -1.35649        -0.003420      0.023208      0.000877
      8.73508     -1.00864     -1.35649         0.005473      0.009014      0.001186
     12.22912     -1.00864     -1.35649         0.002647      0.007634      0.002829
      1.74702     -1.00864     -1.35649         0.005529      0.009251      0.003185
      3.49403      2.01728     -1.35649         0.004595      0.005907      0.003239
      6.98807      2.01728     -1.35649         0.006416      0.010878      0.004095
     10.48210      2.01728     -1.35649         0.004276      0.005818      0.003121
     13.97614      2.01728     -1.35649         0.007600      0.006749     -0.007116
      8.73508     -1.00864     -6.78246         0.007122      0.007417      0.002852
     12.22912     -1.00864     -6.78246         0.004729      0.013464      0.001101
      8.73508      5.04320     -1.35649        -0.002170      0.018017      0.001016
     12.22912      5.04320     -1.35649         0.001204      0.009529      0.003231
      8.73508      7.06048     -4.06948        -0.014751     -0.000448      0.016796
     12.22912      7.06048     -4.06948        -0.010319     -0.006284      0.000453
     15.72315      7.06048     -4.06948        -0.002538     -0.006975     -0.002660
     12.22912      1.00864     -9.49545        -0.007129     -0.004335      0.006468
      6.98807     -2.01728     -4.06948        -0.006187     -0.008639      0.000494
     10.48210     -2.01728     -4.06948        -0.003626     -0.007391     -0.003089
      6.98807      4.03456      1.35649        -0.004459     -0.009860     -0.004612
     10.48210      4.03456      1.35649        -0.004361     -0.007320     -0.001857
      5.24105      1.00864     -4.06948        -0.007675     -0.007324     -0.003685
      8.73508      1.00864     -4.06948        -0.004850     -0.007873     -0.000817
     12.22912      1.00864     -4.06948        -0.015868     -0.009883      0.011781
      8.73508      7.06048      1.35649        -0.006711     -0.005297      0.000714
     17.47017      4.03456     -4.06948        -0.004586     -0.006696     -0.001063
      6.98807      4.03456     -4.06948        -0.004489     -0.011112     -0.005969
     10.48210      4.03456     -4.06948        -0.003558     -0.006722     -0.002193
     13.97614      4.03456     -4.06948        -0.006020      0.002468      0.012207
 -----------------------------------------------------------------------------------
    total drift:                                0.001791     -0.001456     -0.002733
```

## Frequencies at the wave vectors that the supercell holds, in THz

(0.250, 0.375, 0.500): 1.44 1.44 2.92 2.92 3.16 3.16

(−0.250, 0.125, 0.500): 1.74 1.74 2.12 2.12 2.78 2.78

(0.250, 0.125, 0.000): 1.75 1.77 2.49 2.95 3.15 3.68

(0.000, 0.500, 0.000): 1.82 2.19 3.18 3.21 3.46 3.50

(0.500, 0.500, 0.500): 1.82 1.82 2.45 2.45 3.21 3.21

(0.000, −0.250, 0.500): 1.97 1.97 2.04 2.04 2.90 2.90

(0.500, 0.250, 0.000): 2.28 2.32 2.59 3.22 3.24 3.41

Further known sources of error: the form of the fit or interpolation; a numerical error that none of the above covers.
